# A pull to the peak of the stress for F1-1: Ba3Sr2PbSe6O18

Its self-consistent runs, the preliminary ones and those for corrections included. Energies and band edges depend on the cutoff and k-points, and different programs and functionals share no zero. A gap that is reported also takes in k-points off these meshes
| Program | Functional | Cutoff (eV) | Cell | Å³/atom | k-points | Energy (eV) | Band edges on its mesh (eV) | Pressure (GPa) | Largest force (eV/Å) |
| --- | --- | --- | --- | --- | --- | --- | --- | --- | --- |
| Our DFT code | r2scan+rvv10 | 500 | Ba6Sr4Pb2Se12O36 | 16.125 | 7 | −160025.19059 | 6.6210 10.7698 | 0.000 | 0.0001 |
| Our DFT code | r2scan+rvv10 | 500 | Ba6Sr4Pb2Se12O36 | 16.125 | 26 | −160025.19065 | 6.6228 10.7803 | −0.000 | 0.0002 |
| Our DFT code | r2scan+rvv10 | 500 | Ba6Sr4Pb2Se12O36 | 16.195 | 10 | −160025.16156 | 6.5569 10.7246 | −0.252 | 0.0025 |
| Our DFT code | r2scan+rvv10 | 500 | Ba6Sr4Pb2Se12O36 | 16.358 | 10 | −160025.13570 | 6.4252 10.6263 | −0.818 | 0.0018 |
| Our DFT code | r2scan+rvv10 | 500 | Ba6Sr4Pb2Se12O36 | 16.358 | 10 | −160025.13547 | 6.4400 10.6244 | −0.847 | 0.0019 |
| Our DFT code | r2scan+rvv10 | 500 | Ba6Sr4Pb2Se12O36 | 16.195 | 10 | −160025.14089 | 6.5497 10.7186 | −0.213 | 0.0018 |
| Our DFT code | r2scan+rvv10 | 500 | Ba6Sr4Pb2Se12O36 | 16.195 | 10 | −160025.14705 | 6.5547 10.7210 | −0.300 | 0.0010 |
| Our DFT code | r2scan+rvv10 | 500 | Ba6Sr4Pb2Se12O36 | 16.195 | 10 | −160025.14576 | 6.5512 10.7273 | −0.392 | 0.0009 |
| Our DFT code | r2scan+rvv10 | 500 | Ba6Sr4Pb2Se12O36 | 16.213 | 10 | −160025.16187 | 6.5444 10.7138 | −0.318 | 0.0011 |
| Our DFT code | r2scan+rvv10 | 500 | Ba6Sr4Pb2Se12O36 | 16.468 | 10 | −160024.77128 | 6.3641 10.5327 | −1.064 | 0.0005 |
| Our DFT code | r2scan+rvv10 | 500 | Ba6Sr4Pb2Se12O36 | 16.476 | 10 | −160024.77137 | 6.3584 10.5279 | −1.093 | 0.0015 |
| Our DFT code | r2scan+rvv10 | 500 | Ba6Sr4Pb2Se12O36 | 16.809 | 10 | −160023.78183 | 6.1175 10.3091 | −1.439 | 0.0025 |
| Our DFT code | r2scan+rvv10 | 500 | Ba6Sr4Pb2Se12O36 | 16.849 | 10 | −160023.78405 | 6.0864 10.2844 | −1.586 | 0.0084 |
| Our DFT code | r2scan+rvv10 | 500 | Ba6Sr4Pb2Se12O36 | 17.205 | 10 | −160022.70237 | 5.8176 10.0946 | −1.303 | 0.0098 |
| Our DFT code | r2scan+rvv10 | 500 | Ba6Sr4Pb2Se12O36 | 17.224 | 10 | −160022.70737 | 5.8029 10.0875 | −1.413 | 0.0053 |
| Our DFT code | r2scan+rvv10 | 500 | Ba6Sr4Pb2Se12O36 | 17.222 | 10 | −160022.70751 | 5.8056 10.0900 | −1.430 | 0.0103 |
| Our DFT code | r2scan+rvv10 | 500 | Ba6Sr4Pb2Se12O36 | 16.664 | 10 | −160024.31951 | 6.2236 10.4006 | −1.455 | 0.0082 |
| Our DFT code | r2scan+rvv10 | 500 | Ba6Sr4Pb2Se12O36 | 17.038 | 10 | −160023.22826 | 5.9441 10.1792 | −1.565 | 0.0056 |
| Our DFT code | r2scan+rvv10 | 500 | Ba6Sr4Pb2Se12O36 | 16.757 | 10 | −160024.05815 | 6.1555 10.3397 | −1.554 | 0.0034 |
